# A search for the first reaction for S5: MgAlAt5

Its self-consistent runs, the preliminary ones and those for corrections included. Energies and band edges depend on the cutoff and k-points, and different programs and functionals share no zero
| Program | Functional | Cutoff (eV) | Cell | Å³/atom | k-points | Energy (eV) | Pressure (GPa) | Largest force (eV/Å) |
| --- | --- | --- | --- | --- | --- | --- | --- | --- |
| VASP | r2scan+rvv10 (spin) | 500 | Mg1At2 | 39.475 | 12 | −125.32562 |  | 0.1797 |
| VASP | r2scan+rvv10 | 600 | Mg1At2 | 37.352 | 7 | −125.35246 | 0.014 | 0.0032 |
| VASP | r2scan+rvv10 | 600 | Mg1At2 | 37.352 | 31 | −125.35911 | −0.009 | 0.0014 |
| VASP | r2scan+rvv10 (spin) | 500 | Mg2Al4At16 | 46.344 | 4 | −995.69865 |  | 0.2556 |
| VASP | r2scan+rvv10 | 600 | Mg2Al4At16 | 42.447 | 3 | −995.94344 | −0.004 | 0.0314 |
| VASP | r2scan+rvv10 | 600 | Mg2Al4At16 | 42.228 | 3 | −995.88819 | 0.046 | 0.0269 |
| VASP | r2scan+rvv10 | 600 | Mg2Al4At16 | 42.228 | 9 | −996.05819 | 0.062 | 0.0402 |
| VASP | r2scan+rvv10 (spin) | 500 | Mg1At2 | 39.532 | 8 | −125.32831 |  | 0.1940 |
| VASP | r2scan+rvv10 | 600 | Mg1At2 | 38.584 | 8 | −125.30345 | 0.011 | 0.0401 |
| VASP | r2scan+rvv10 | 600 | Mg1At2 | 38.584 | 28 | −125.35005 | −0.210 | 0.0648 |
| VASP | r2scan+rvv10 (spin) | 500 | Mg1Au11 | 17.670 | 12 | −549.05795 |  | 0.0685 |
| VASP | r2scan+rvv10 | 600 | Mg1Au11 | 17.246 | 17 | −549.32943 | −0.100 | 0.0042 |
| VASP | r2scan+rvv10 (spin) | 500 | Mg1Au11 | 17.246 | 28 | −549.29505 |  | 0.0540 |
| VASP | r2scan+rvv10 | 500 | Mg1Au11 | 17.246 | 28 | −549.29505 |  | 0.0537 |
| VASP | r2scan+rvv10 | 600 | Mg1Au11 | 17.246 | 52 | −549.33080 | −0.382 | 0.0391 |
| VASP | r2scan+rvv10 (spin) | 500 | Au1At2 | 41.803 | 31 | −167.58593 |  | 0.2132 |
| VASP | r2scan+rvv10 | 600 | Au1At2 | 35.860 | 31 | −167.71682 | 0.072 | 0.0124 |
| VASP | r2scan+rvv10 | 600 | Au1At2 | 36.240 | 38 | −167.71207 | 0.062 | 0.0222 |
| VASP | r2scan+rvv10 (spin) | 500 | Au1At2 | 36.240 | 114 | −167.68188 |  | 0.1055 |
| VASP | r2scan+rvv10 | 500 | Au1At2 | 36.240 | 114 | −167.68188 |  | 0.1056 |
| VASP | r2scan+rvv10 | 600 | Au1At2 | 36.240 | 530 | −167.70399 | 0.057 | 0.1129 |
| VASP | r2scan+rvv10 | 600 | Au1At2 | 36.313 | 530 | −167.71372 | −0.006 | 0.0136 |
| VASP | r2scan+rvv10 (spin) | 500 | Mg1Au10 | 17.652 | 9 | −499.79466 |  | 0.1157 |
| VASP | r2scan+rvv10 | 600 | Mg1Au10 | 17.191 | 18 | −500.01662 | −0.041 | 0.0032 |
| VASP | r2scan+rvv10 (spin) | 500 | Mg1Au10 | 17.191 | 40 | −499.92044 |  | 0.0315 |
| VASP | r2scan+rvv10 | 500 | Mg1Au10 | 17.191 | 40 | −499.92044 |  | 0.0345 |
| VASP | r2scan+rvv10 | 600 | Mg1Au10 | 17.191 | 72 | −499.98082 | 0.015 | 0.0338 |
| VASP | r2scan+rvv10 (spin) | 500 | Al2At8 | 58.104 | 6 | −490.18493 |  | 0.3506 |
| VASP | r2scan+rvv10 | 600 | Al2At8 | 48.184 | 6 | −490.63845 | 0.014 | 0.0679 |
| VASP | r2scan+rvv10 | 600 | Al2At8 | 47.830 | 6 | −490.68509 | −0.092 | 0.1047 |
| VASP | r2scan+rvv10 | 600 | Al2At8 | 47.318 | 6 | −490.72251 | 0.009 | 0.0306 |
| VASP | r2scan+rvv10 | 600 | Al2At8 | 47.318 | 26 | −490.73677 | 0.022 | 0.0370 |
| VASP | r2scan+rvv10 (spin) | 500 | Au8Al1 | 17.440 | 14 | −402.80657 |  | 0.0932 |
| VASP | r2scan+rvv10 | 600 | Au8Al1 | 16.938 | 17 | −402.91369 | −0.040 | 0.0015 |
| VASP | r2scan+rvv10 (spin) | 500 | Au8Al1 | 16.938 | 53 | −402.81242 |  | 0.0878 |
| VASP | r2scan+rvv10 | 500 | Au8Al1 | 16.938 | 53 | −402.81242 |  | 0.0882 |
| VASP | r2scan+rvv10 | 600 | Au8Al1 | 16.938 | 93 | −402.89488 | 0.292 | 0.1001 |
